# Phonons of F1-1 in DFT: Sc2SnI8

Calculated with VASP (r²SCAN+rVV10) and phonopy.

## The displacements

| Run | Atom | Displacement (Å) | Energy above the undisplaced cell (meV) | Restoring force over displacement (eV/Å²) | Electronic steps |
| --- | --- | --- | --- | --- | --- |
| 1 | Sc 1 | −0.0168 −0.0109 0.0000 | 1.19 | 6.447 | 15 |
| 2 | Sc 1 | −0.0168 0.0108 0.0000 | 0.94 | 5.945 | 15 |
| 3 | Sc 1 | −0.0044 −0.0024 −0.0194 | 1.36 | 6.408 | 17 |
| 4 | Sc 4 | −0.0168 −0.0109 0.0000 | 1.32 | 6.174 | 17 |
| 5 | Sc 4 | −0.0168 0.0108 0.0000 | 0.97 | 6.143 | 17 |
| 6 | Sc 4 | −0.0044 −0.0024 −0.0194 | 1.69 | 6.420 | 15 |
| 7 | Sn 13 | −0.0168 −0.0109 0.0000 | 0.54 | 4.183 | 13 |
| 8 | Sn 13 | −0.0168 0.0108 0.0000 | 0.71 | 3.953 | 16 |
| 9 | Sn 13 | −0.0044 −0.0024 −0.0194 | 0.11 | 4.129 | 15 |
| 10 | I 19 | −0.0168 −0.0109 0.0000 | 0.59 | 3.335 | 15 |
| 11 | I 19 | −0.0168 0.0108 0.0000 | 0.70 | 3.143 | 16 |
| 12 | I 19 | −0.0044 −0.0024 −0.0194 | 0.19 | 2.061 | 40 |
| 13 | I 22 | −0.0168 −0.0109 0.0000 | 0.39 | 3.728 | 15 |
| 14 | I 22 | −0.0168 0.0108 0.0000 | 1.06 | 4.288 | 12 |
| 15 | I 22 | −0.0044 −0.0024 −0.0194 | 0.35 | 1.778 | 13 |
| 16 | I 25 | −0.0168 −0.0109 0.0000 | 0.56 | 2.655 | 20 |
| 17 | I 25 | −0.0168 0.0108 0.0000 | 0.81 | 3.421 | 16 |
| 18 | I 25 | −0.0044 −0.0024 −0.0194 | 0.47 | 3.491 | 13 |
| 19 | I 28 | −0.0168 −0.0109 0.0000 | 0.78 | 4.667 | 14 |
| 20 | I 28 | −0.0168 0.0108 0.0000 | 0.32 | 1.487 | 14 |
| 21 | I 28 | −0.0044 −0.0024 −0.0194 | 0.78 | 4.939 | 16 |
| 22 | I 31 | −0.0168 −0.0109 0.0000 | 0.04 | 3.336 | 14 |
| 23 | I 31 | −0.0168 0.0108 0.0000 | 1.08 | 4.540 | 16 |
| 24 | I 31 | −0.0044 −0.0024 −0.0194 | −0.65 | 1.306 | 16 |
| 25 | I 34 | −0.0168 −0.0109 0.0000 | 0.76 | 2.523 | 40 |
| 26 | I 34 | −0.0168 0.0108 0.0000 | 0.84 | 4.153 | 15 |
| 27 | I 34 | −0.0044 −0.0024 −0.0194 | 1.08 | 4.198 | 13 |
| 28 | I 40 | −0.0168 −0.0109 0.0000 | 0.37 | 2.593 | 17 |
| 29 | I 40 | −0.0168 0.0108 0.0000 | 0.83 | 4.505 | 18 |
| 30 | I 40 | −0.0044 −0.0024 −0.0194 | 0.99 | 4.483 | 15 |
| 31 | I 58 | −0.0168 −0.0109 0.0000 | 0.67 | 4.659 | 14 |
| 32 | I 58 | −0.0168 0.0108 0.0000 | 0.13 | 1.443 | 21 |
| 33 | I 58 | −0.0044 −0.0024 −0.0194 | 0.82 | 4.789 | 13 |
| 34 | Sc 1 | 0.0168 0.0109 −0.0000 | 1.28 | 6.441 | 13 |
| 35 | Sc 1 | 0.0168 −0.0108 −0.0000 | 1.34 | 5.970 | 16 |
| 36 | Sc 1 | 0.0044 0.0024 0.0194 | 1.11 | 6.410 | 15 |
| 37 | Sc 4 | 0.0168 0.0109 −0.0000 | 1.04 | 6.189 | 15 |
| 38 | Sc 4 | 0.0168 −0.0108 −0.0000 | 1.37 | 6.149 | 13 |
| 39 | Sc 4 | 0.0044 0.0024 0.0194 | 0.78 | 6.502 | 15 |
| 40 | Sn 13 | 0.0168 0.0109 −0.0000 | 1.01 | 4.107 | 15 |
| 41 | Sn 13 | 0.0168 −0.0108 −0.0000 | 0.74 | 3.927 | 15 |
| 42 | Sn 13 | 0.0044 0.0024 0.0194 | 1.40 | 3.991 | 19 |
| 43 | I 19 | 0.0168 0.0109 −0.0000 | 0.60 | 3.250 | 17 |
| 44 | I 19 | 0.0168 −0.0108 −0.0000 | 0.47 | 3.292 | 15 |
| 45 | I 19 | 0.0044 0.0024 0.0194 | 0.52 | 2.026 | 40 |
| 46 | I 22 | 0.0168 0.0109 −0.0000 | 0.99 | 3.613 | 18 |
| 47 | I 22 | 0.0168 −0.0108 −0.0000 | 0.61 | 4.565 | 15 |
| 48 | I 22 | 0.0044 0.0024 0.0194 | 0.26 | 1.750 | 16 |
| 49 | I 25 | 0.0168 0.0109 −0.0000 | 0.38 | 2.672 | 15 |
| 50 | I 25 | 0.0168 −0.0108 −0.0000 | 0.41 | 3.290 | 14 |
| 51 | I 25 | 0.0044 0.0024 0.0194 | 0.87 | 3.697 | 16 |
| 52 | I 28 | 0.0168 0.0109 −0.0000 | 0.94 | 4.558 | 14 |
| 53 | I 28 | 0.0168 −0.0108 −0.0000 | 0.16 | 1.490 | 15 |
| 54 | I 28 | 0.0044 0.0024 0.0194 | 0.93 | 4.676 | 13 |
| 55 | I 31 | 0.0168 0.0109 −0.0000 | 1.20 | 3.436 | 14 |
| 56 | I 31 | 0.0168 −0.0108 −0.0000 | 0.59 | 4.337 | 17 |
| 57 | I 31 | 0.0044 0.0024 0.0194 | 1.02 | 1.370 | 16 |
| 58 | I 34 | 0.0168 0.0109 −0.0000 | 0.14 | 2.512 | 40 |
| 59 | I 34 | 0.0168 −0.0108 −0.0000 | 0.77 | 4.399 | 20 |
| 60 | I 34 | 0.0044 0.0024 0.0194 | 0.45 | 4.055 | 13 |
| 61 | I 40 | 0.0168 0.0109 −0.0000 | 0.58 | 2.635 | 15 |
| 62 | I 40 | 0.0168 −0.0108 −0.0000 | 0.86 | 4.284 | 15 |
| 63 | I 40 | 0.0044 0.0024 0.0194 | 0.74 | 4.708 | 14 |
| 64 | I 58 | 0.0168 0.0109 −0.0000 | 1.06 | 4.496 | 15 |
| 65 | I 58 | 0.0168 −0.0108 −0.0000 | 0.35 | 1.465 | 15 |
| 66 | I 58 | 0.0044 0.0024 0.0194 | 0.92 | 4.511 | 14 |

## The run that the report quotes

```
DAV:   9    -0.155518140577E+04    0.83762E-05   -0.45239E-04  1312   0.146E-01    0.246E-02
DAV:  10    -0.155518136921E+04    0.36557E-04   -0.17202E-04   984   0.698E-02    0.175E-02
DAV:  11    -0.155518128871E+04    0.80503E-04   -0.61315E-05   904   0.495E-02    0.615E-03
DAV:  12    -0.155518128562E+04    0.30864E-05   -0.21242E-05   720   0.278E-02    0.472E-03
DAV:  13    -0.155518128316E+04    0.24609E-05   -0.67821E-06   576   0.185E-02    0.181E-03
DAV:  14    -0.155518127875E+04    0.44118E-05   -0.30111E-06   552   0.151E-02    0.250E-03
DAV:  15    -0.155518127778E+04    0.96800E-06   -0.16140E-06   544   0.120E-02
   1 F= -.15551813E+04 E0= -.15551813E+04  d E =-.169172E-13
```

```
  FREE ENERGIE OF THE ION-ELECTRON SYSTEM (eV)
  ---------------------------------------------------
  free  energy   TOTEN  =     -1555.18127778 eV

  energy  without entropy=    -1555.18127778  energy(sigma->0) =    -1555.18127778
 POSITION                                       TOTAL-FORCE (eV/Angst)
 -----------------------------------------------------------------------------------
     -9.21402     -4.26516     -9.13968        -0.014077     -0.010238      0.026116
    -12.94379      2.89080     -9.12948        -0.007069      0.006650      0.006249
    -16.60714     -4.26009     -9.13396        -0.006949      0.008540      0.005820
     -9.25279     -3.02357    -13.08284        -0.029212      0.002594     -0.103665
    -12.98691      4.13002    -13.09202        -0.001751      0.015410      0.018633
    -16.65026     -3.02087    -13.09650        -0.000208      0.016903      0.018224
    -16.63676      2.28092     -7.19479         0.010620     -0.008313     -0.003161
     -9.24364      2.27585     -7.20050         0.006766     -0.006341     -0.004368
    -12.90699     -4.87504     -7.20499         0.004104     -0.008301     -0.003083
    -16.59364      1.04170     -3.23225         0.002518     -0.015483     -0.018468
     -9.20052      1.03663     -3.23797         0.003712     -0.016891     -0.018382
    -12.86387     -6.11426     -3.24245        -0.000270     -0.015859     -0.018161
     -5.54813     -2.34998    -15.12470        -0.013741     -0.007440     -0.034061
    -20.33437     -2.33984    -15.11327        -0.006772     -0.009310     -0.033871
    -12.94125     -2.34491    -15.11898         0.008504     -0.020424     -0.040441
    -20.30265      0.36573     -1.20977         0.006354      0.009830      0.032984
    -12.90953      0.36067     -1.21549         0.005694      0.009603      0.034313
     -5.51641      0.35560     -1.22120         0.003498      0.001444      0.043479
    -22.94320     -0.71018    -14.46337         0.002762     -0.006119     -0.007870
    -15.55008     -0.71524    -14.46908        -0.001656     -0.004259     -0.006886
     -8.15696     -0.72031    -14.47480         0.002955     -0.014455      0.000892
    -15.33237      4.45057     -8.57612        -0.002457     -0.024726      0.005750
    -18.99572     -2.70032     -8.58061        -0.001547     -0.025320      0.005569
    -11.60260     -2.70539     -8.58632         0.001567     -0.024336      0.003759
    -10.39779     -4.10922    -15.54510         0.018001      0.017952      0.023429
    -14.12756      3.04674    -15.53490         0.010338     -0.005508     -0.009902
    -17.79091     -4.10415    -15.53938         0.008773     -0.004531     -0.010112
     -8.11117     -2.05377    -10.63857         0.026215      0.018884      0.039538
    -22.89741     -2.04363    -10.62714         0.000455     -0.007508      0.000060
    -15.50429     -2.04870    -10.63285        -0.000025     -0.007854     -0.000047
    -18.01803      2.56473    -13.66027        -0.012115     -0.036740     -0.028600
    -10.62491      2.55966    -13.66598        -0.010899     -0.038125     -0.033497
    -14.28826     -4.59123    -13.67047        -0.011798     -0.037939     -0.032915
    -19.00856     -1.42690    -12.58990         0.010549      0.012665      0.013467
    -11.61544     -1.43197    -12.59562         0.010593      0.016935      0.022254
     -4.22232     -1.43704    -12.60133         0.011701      0.013234      0.013808
    -15.45299      2.12497     -0.78937        -0.008962      0.004301      0.009894
     -8.05987      2.11991     -0.79508        -0.009378      0.004957      0.009450
    -11.72322     -5.03098     -0.79957        -0.008565      0.004890      0.010217
    -17.95765      1.28726     -9.56255        -0.006662      0.000090      0.006194
    -10.56453      1.28219     -9.56826        -0.003750     -0.002257      0.007064
    -14.22788     -5.86870     -9.57275        -0.003365     -0.002084      0.007708
     -7.89313     -3.27150     -6.77192         0.001527      0.002941     -0.011683
    -11.62290      3.88446     -6.76172         0.003852      0.001857     -0.008198
    -15.28625     -3.26643     -6.76620         0.004691      0.001601     -0.008022
     -7.83275     -4.54897     -2.67420         0.011017      0.037539      0.033508
    -11.56252      2.60698     -2.66400         0.010449      0.038396      0.033505
    -15.22587     -4.54391     -2.66848         0.014221      0.040979      0.031122
    -10.51841     -6.43481     -7.75834         0.004527      0.027553     -0.008228
    -14.24818      0.72115     -7.74814         0.001058      0.025622     -0.005714
     -6.85506      0.71608     -7.75386         0.002100      0.024089     -0.005484
     -6.84222     -0.55734     -3.74456        -0.012817     -0.012651     -0.014107
    -21.62846     -0.54721     -3.73313        -0.010875     -0.012668     -0.013089
    -14.23534     -0.55227     -3.73885        -0.011550     -0.012520     -0.013195
    -17.73961      0.06953     -5.69590        -0.000177      0.008131     -0.000737
    -10.34649      0.06446     -5.70161        -0.000435      0.007734     -0.000248
     -2.95337      0.05939     -5.70733         0.000446      0.008200     -0.000696
    -15.50613      3.26164     -4.72103        -0.009158     -0.004555     -0.002701
     -8.11301      3.25658     -4.72675        -0.008700     -0.004647     -0.002405
    -11.77636     -3.89431     -4.73123        -0.008218     -0.004406     -0.002824
    -10.34465     -5.24589    -11.61344         0.004257     -0.005142      0.012159
    -14.07442      1.91007    -11.60324         0.008665      0.004549      0.001950
    -17.73777     -5.24082    -11.60772         0.008302      0.004265      0.002050
     -2.90758     -1.27407     -1.87110        -0.002160      0.006447      0.008037
    -17.69382     -1.26393     -1.85967        -0.002817      0.005824      0.008453
    -10.30070     -1.26900     -1.86538        -0.002655      0.006339      0.009166
 -----------------------------------------------------------------------------------
    total drift:                               -0.001452     -0.001090     -0.000676
```

## Frequencies at the wave vectors that the supercell holds, in THz

(−0.333, 0.333, 0.000): 0.71 0.79 0.82 0.84 0.94 1.04 1.11 1.19 1.21 1.24 1.29 1.35 1.42 1.44 1.51 1.56 1.59 1.60 1.64 1.73 1.77 1.85 1.88 1.92 2.04 2.07 2.13 2.15 2.17 2.22 2.27 2.35 2.45 2.48 2.58 2.60 2.69 2.74 2.81 2.85 2.91 2.93 3.03 3.09 3.24 3.25 3.48 3.51 3.53 3.58 3.61 3.64 3.78 3.86 5.02 5.04 5.59 5.69 6.22 6.33 6.42 6.47 6.91 7.02 7.21 7.29

Further known sources of error: the phonons' missing dipole–dipole term.
